# A search for the first reaction for S8: Bi3SbW3I32

Its self-consistent runs, the preliminary ones and those for corrections included. Energies and band edges depend on the cutoff and k-points, and different programs and functionals share no zero
| Program | Functional | Cutoff (eV) | Cell | Å³/atom | k-points | Energy (eV) | Pressure (GPa) | Largest force (eV/Å) |
| --- | --- | --- | --- | --- | --- | --- | --- | --- |
| VASP | r2scan+rvv10 (spin) | 500 | Bi2I6 | 45.795 | 4 | −265.84013 |  | 0.0182 |
| VASP | r2scan+rvv10 | 600 | Bi2I6 | 43.765 | 4 | −265.86075 | 0.008 | 0.0014 |
| VASP | r2scan+rvv10 | 600 | Bi2I6 | 43.765 | 14 | −265.89351 | −0.075 | 0.0203 |
| VASP | r2scan+rvv10 (spin) | 500 | Sb2I6 | 43.775 | 4 | −199.60523 |  | 0.0368 |
| VASP | r2scan+rvv10 | 600 | Sb2I6 | 41.513 | 4 | −199.65513 | −0.008 | 0.0023 |
| VASP | r2scan+rvv10 | 600 | Sb2I6 | 41.513 | 14 | −199.65656 | −0.012 | 0.0052 |
| VASP | r2scan+rvv10 (spin) | 500 | I28W12 | 39.461 | 3 | −1326.93470 |  | 0.1435 |
| VASP | r2scan+rvv10 | 600 | I28W12 | 35.588 | 2 | −1327.48068 | 0.031 | 0.0164 |
| VASP | r2scan+rvv10 | 600 | I28W12 | 35.570 | 3 | −1327.52209 | 0.028 | 0.0330 |
| VASP | r2scan+rvv10 (spin) | 500 | I28W12 | 35.570 | 3 | −1327.39519 |  | 0.0319 |
| VASP | r2scan+rvv10 | 500 | I28W12 | 35.570 | 3 | −1327.39520 |  | 0.0326 |
| VASP | r2scan+rvv10 | 600 | I28W12 | 35.570 | 8 | −1327.53873 | 0.008 | 0.0524 |
| VASP | r2scan+rvv10 (spin) | 500 | Zn4O8 | 9.665 | 8 | −91.44643 |  | 0.0824 |
| VASP | r2scan+rvv10 | 600 | Zn4O8 | 9.568 | 6 | −91.43983 | 0.097 | 0.0053 |
| VASP | r2scan+rvv10 | 600 | Zn4O8 | 9.568 | 22 | −91.43944 | 0.232 | 0.0064 |
| VASP | r2scan+rvv10 (spin) | 500 | Zn2O2 | 11.788 | 21 | −35.15906 |  | 0.0176 |
| VASP | r2scan+rvv10 | 600 | Zn2O2 | 11.757 | 10 | −35.15202 | −0.087 | 0.0009 |
| VASP | r2scan+rvv10 | 600 | Zn2O2 | 11.757 | 48 | −35.15797 | −0.015 | 0.0007 |
| VASP | r2scan+rvv10 (spin) | 500 | Zn1O1 | 11.784 | 16 | −17.56121 |  | 0.0000 |
| VASP | r2scan+rvv10 | 600 | Zn1O1 | 11.739 | 10 | −17.55696 | −0.079 | 0.0000 |
| VASP | r2scan+rvv10 | 600 | Zn1O1 | 11.739 | 35 | −17.56191 | −0.013 | 0.0000 |
| VASP | r2scan+rvv10 (spin) | 500 | Zn4O4 | 12.324 | 12 | −70.00801 |  | 0.0196 |
| VASP | r2scan+rvv10 | 600 | Zn4O4 | 12.273 | 9 | −70.00245 | −0.028 | 0.0012 |
| VASP | r2scan+rvv10 | 600 | Zn4O4 | 12.273 | 33 | −70.00913 | −0.008 | 0.0010 |
| VASP | r2scan+rvv10 (spin) | 500 | Zn16I32 | 40.875 | 3 | −946.56996 |  | 0.0246 |
| VASP | r2scan+rvv10 | 600 | Zn16I32 | 36.949 | 3 | −947.02747 | 0.030 | 0.0010 |
| VASP | r2scan+rvv10 | 600 | Zn16I32 | 36.949 | 5 | −947.13632 | −0.004 | 0.0098 |
| VASP | r2scan+rvv10 (spin) | 500 | W1O1I4 | 30.865 | 8 | −160.08332 |  | 0.0312 |
| VASP | r2scan+rvv10 | 600 | W1O1I4 | 31.094 | 11 | −160.14688 | −0.007 | 0.0017 |
| VASP | r2scan+rvv10 (spin) | 500 | W1O1I4 | 31.094 | 15 | −160.13948 |  | 0.0141 |
| VASP | r2scan+rvv10 | 500 | W1O1I4 | 31.094 | 15 | −160.13947 |  | 0.0141 |
| VASP | r2scan+rvv10 (spin) | 500 | W2O2I8 | 31.094 | 26 | −320.28112 |  | 0.0068 |
| VASP | r2scan+rvv10 | 500 | W1O1I4 | 31.094 | 21 | −160.14009 |  | 0.0070 |
| VASP | r2scan+rvv10 (spin) | 500 | W2O2I8 | 31.094 | 12 | −320.27807 |  | 0.0063 |
| VASP | r2scan+rvv10 | 500 | W1O1I4 | 31.094 | 17 | −160.14125 |  | 0.0057 |
| VASP | r2scan+rvv10 | 600 | W1O1I4 | 31.094 | 53 | −160.15803 | −0.025 | 0.0114 |
| VASP | r2scan+rvv10 (spin) | 500 | Bi1I6Sb1 | 44.889 | 7 | −232.70914 |  | 0.0393 |
| VASP | r2scan+rvv10 | 600 | Bi1I6Sb1 | 42.667 | 6 | −232.76162 | 0.016 | 0.0069 |
| VASP | r2scan+rvv10 | 600 | Bi1I6Sb1 | 42.667 | 24 | −232.75521 | 0.008 | 0.0222 |
